# Powder patterns and thermal motion: Be3V3Cu2IO12, polymorph S7

DFT here is VASP in r²SCAN+rVV10.

The nominal charges in Be3V3Cu2IO12 are Be +2, V +5, Cu +2, I -1 and O -2.

Conventional cell of polymorph S7 at 300 K, from DFT's static cell and the learned potential's expansion by zero-point and thermal motion together
| Space group | a (Å) | b | c | α (°) | β | γ |
| --- | --- | --- | --- | --- | --- | --- |
| P1 | 7.917 | 8.008 | 9.217 | 91.3 | 90.4 | 91.8 |

Its highest X-ray peaks from 2θ = 3.1° to 70°, simulated for a wavelength of 1.5406 Å and lines 0.12° wide, each given by the reflection that adds the most at its top, and how far the learned potential's own cell would shift that
| h k l | d (Å) | 2θ (°) | Peak's height (highest = 100) | Shift in 2θ (°) |
| --- | --- | --- | --- | --- |
| 1 0 1 | 5.979 | 14.81 | 65 | −0.05 |
| 0 0 2 | 4.607 | 19.25 | 67 | −0.08 |
| 1 −2 0 | 3.616 | 24.60 | 70 | −0.12 |
| 2 1 0 | 3.503 | 25.41 | 100 | −0.05 |
| −2 1 1 | 3.343 | 26.64 | 97 | −0.09 |
| 1 2 1 | 3.268 | 27.27 | 62 | −0.14 |

Mean square displacements in S7 at 300 K, in the learned potential (Å²)
| Be | O | V | Cu | I |
| --- | --- | --- | --- | --- |
| 0.0084 | 0.0120 | 0.0060 | 0.0100 | 0.0150 |

Limits and warnings
Texture, absorption, anomalous scattering and diffuse scattering are left out.
The neutron pattern is the nuclei's alone, with no magnetic lines.
For Cu in S7 41% of the rms force isn't harmonic at 600 K, so that element's motion is rough from there.
No separate long-range electric term is added to the phonons, so the splitting of longitudinal from transverse optical modes is missing at Γ and rough near it.
